# A comparison of methods: Sc3Si2As3F32 (part 2 of 2)

The nominal charges in Sc3Si2As3F32 are Sc +3, Si +4, As +5 and F -1.

VASP's OUTCAR for polymorph S5, relaxed in r2SCAN+rVV10
  FREE ENERGIE OF THE ION-ELECTRON SYSTEM (eV)
  ---------------------------------------------------
  free  energy   TOTEN  =      -315.85270943 eV
  energy  without entropy=     -315.85270943  energy(sigma->0) =     -315.85270943
  in kB      -4.79988    -4.93567    -5.18813    -0.02815    -0.03210    -0.06036
  external pressure =       -4.97 kB  Pullay stress =        0.00 kB
 VOLUME and BASIS-vectors are now :
 -----------------------------------------------------------------------------
  energy-cutoff  :      600.00
  volume of cell :      582.91
      direct lattice vectors                 reciprocal lattice vectors
     7.319478929  0.006437670 -0.010394848     0.136623596 -0.031362140 -0.018121352
     1.682203409  7.316168828  0.020857473    -0.000168236  0.136818399 -0.033728913
     2.061843050  2.687930281 10.893070803     0.000130697 -0.000291900  0.091848768
  length of vectors
     7.319489141  7.507101282 11.407679759     0.141343462  0.140914663  0.091849325

VASP's OUTCAR for polymorph S95, relaxed in r2SCAN+D3(BJ)
  FREE ENERGIE OF THE ION-ELECTRON SYSTEM (eV)
  ---------------------------------------------------
  free  energy   TOTEN  =      -328.12195172 eV
  energy  without entropy=     -328.12195172  energy(sigma->0) =     -328.12195172
 Edisp (eV)   -1.59399
  in kB      -3.36682    -3.61498    -3.47702    -0.02189    -0.06585     0.01430
  external pressure =       -3.49 kB  Pullay stress =        0.00 kB
 VOLUME and BASIS-vectors are now :
 -----------------------------------------------------------------------------
  energy-cutoff  :      600.00
  volume of cell :      582.48
      direct lattice vectors                 reciprocal lattice vectors
     5.385084051 -0.005744718  0.006302800     0.185704909 -0.024420707 -0.028056309
     1.282008905  9.749268498 -0.000309576     0.000153484  0.102550419 -0.037665898
     2.211679704  4.071779799 11.094974511    -0.000105490  0.000016734  0.090145784
  length of vectors
     5.385090804  9.833198013 12.023700646     0.189393349  0.109248945  0.090145847

VASP's OUTCAR for polymorph S95, relaxed in r2SCAN+D4
  FREE ENERGIE OF THE ION-ELECTRON SYSTEM (eV)
  ---------------------------------------------------
  free  energy   TOTEN  =      -328.17334585 eV
  energy  without entropy=     -328.17334585  energy(sigma->0) =     -328.17334585
  Edisp (eV):   -1.63856
  in kB      -4.89004    -5.22036    -4.94219    -0.17482    -0.13723     0.01602
  external pressure =       -5.02 kB  Pullay stress =        0.00 kB
 VOLUME and BASIS-vectors are now :
 -----------------------------------------------------------------------------
  energy-cutoff  :      600.00
  volume of cell :      585.64
      direct lattice vectors                 reciprocal lattice vectors
     5.392606126 -0.006246260  0.007528759     0.185450072 -0.024344525 -0.028059939
     1.282905591  9.774157865 -0.001150898     0.000170969  0.102283737 -0.037599246
     2.216894543  4.080742709 11.111196992    -0.000125640  0.000027090  0.090014423
  length of vectors
     5.392614999  9.857992192 12.042665032     0.189134199  0.108975664  0.090014515

VASP's OUTCAR for polymorph S95, relaxed in r2SCAN+rVV10
  FREE ENERGIE OF THE ION-ELECTRON SYSTEM (eV)
  ---------------------------------------------------
  free  energy   TOTEN  =      -315.62323183 eV
  energy  without entropy=     -315.62323183  energy(sigma->0) =     -315.62323183
  in kB      -4.77926    -4.85882    -4.75265     0.03915     0.11472    -0.05066
  external pressure =       -4.80 kB  Pullay stress =        0.00 kB
 VOLUME and BASIS-vectors are now :
 -----------------------------------------------------------------------------
  energy-cutoff  :      600.00
  volume of cell :      572.49
      direct lattice vectors                 reciprocal lattice vectors
     5.358868249  0.015183174 -0.024728340     0.186542443 -0.024306919 -0.028820493
     1.258434808  9.711951605 -0.045666128    -0.000468641  0.102846028 -0.038411655
     2.231434563  4.109884121 10.976864051     0.000418287  0.000373104  0.090875973
  length of vectors
     5.358946811  9.793250101 11.931554471     0.190314293  0.109786066  0.090877702

VASP's OUTCAR for polymorph S85, relaxed in r2SCAN+D3(BJ)
  FREE ENERGIE OF THE ION-ELECTRON SYSTEM (eV)
  ---------------------------------------------------
  free  energy   TOTEN  =      -328.17852920 eV
  energy  without entropy=     -328.17852920  energy(sigma->0) =     -328.17852920
 Edisp (eV)   -1.60272
  in kB      -5.34490    -5.13576    -4.93297     0.11855     0.06443     0.15417
  external pressure =       -5.14 kB  Pullay stress =        0.00 kB
 VOLUME and BASIS-vectors are now :
 -----------------------------------------------------------------------------
  energy-cutoff  :      600.00
  volume of cell :      581.74
      direct lattice vectors                 reciprocal lattice vectors
     5.453479240  0.027743395  0.000611987     0.183200906  0.031914614  0.052681555
    -1.696803542  9.728343053  0.007206110    -0.000526486  0.102673151  0.037054416
    -2.458648274 -3.965188377 10.952107457    -0.000009891 -0.000069339  0.091279304
  length of vectors
     5.453549843  9.875214061 11.904466722     0.193278196  0.109156232  0.091279330

VASP's OUTCAR for polymorph S85, relaxed in r2SCAN+D4
  FREE ENERGIE OF THE ION-ELECTRON SYSTEM (eV)
  ---------------------------------------------------
  free  energy   TOTEN  =      -328.23013367 eV
  energy  without entropy=     -328.23013367  energy(sigma->0) =     -328.23013367
  Edisp (eV):   -1.65541
  in kB      -5.44554    -5.23409    -5.07229     0.07991     0.01584     0.15830
  external pressure =       -5.25 kB  Pullay stress =        0.00 kB
 VOLUME and BASIS-vectors are now :
 -----------------------------------------------------------------------------
  energy-cutoff  :      600.00
  volume of cell :      581.41
      direct lattice vectors                 reciprocal lattice vectors
     5.452991666  0.025770994  0.000680391     0.183227761  0.032000709  0.052702381
    -1.700151592  9.727067919  0.004589986    -0.000490004  0.102702754  0.037091980
    -2.456868474 -3.966437430 10.950080630    -0.000011180 -0.000045039  0.091304706
  length of vectors
     5.453052606  9.874532232 11.902650729     0.193323559  0.109196661  0.091304718

VASP's OUTCAR for polymorph S85, relaxed in r2SCAN+rVV10
  FREE ENERGIE OF THE ION-ELECTRON SYSTEM (eV)
  ---------------------------------------------------
  free  energy   TOTEN  =      -315.70674624 eV
  energy  without entropy=     -315.70674624  energy(sigma->0) =     -315.70674624
  in kB      -5.43158    -4.30527    -4.08361    -0.02040    -0.10758     0.03196
  external pressure =       -4.61 kB  Pullay stress =        0.00 kB
 VOLUME and BASIS-vectors are now :
 -----------------------------------------------------------------------------
  energy-cutoff  :      600.00
  volume of cell :      567.01
      direct lattice vectors                 reciprocal lattice vectors
     5.428383246 -0.161121131 -0.129730701     0.186229013  0.029052729  0.048110780
    -1.457868712  9.695251162 -0.211512868     0.003934993  0.104495788  0.034873553
    -2.276077867 -3.575060833 10.969204928     0.002278371  0.002358533  0.092405754
  length of vectors
     5.432323144  9.806529150 11.759466279     0.194524943  0.110231659  0.092463923

VASP's OUTCAR for polymorph S96, relaxed in r2SCAN+D3(BJ)
  FREE ENERGIE OF THE ION-ELECTRON SYSTEM (eV)
  ---------------------------------------------------
  free  energy   TOTEN  =      -328.22545843 eV
  energy  without entropy=     -328.22545843  energy(sigma->0) =     -328.22545843
 Edisp (eV)   -1.67510
  in kB      -4.27263    -4.19227    -4.38178     0.04053     0.09158    -0.00078
  external pressure =       -4.28 kB  Pullay stress =        0.00 kB
 VOLUME and BASIS-vectors are now :
 -----------------------------------------------------------------------------
  energy-cutoff  :      600.00
  volume of cell :      554.90
      direct lattice vectors                 reciprocal lattice vectors
     4.948220822  0.005366758  0.011363371     0.202212358 -0.022800523 -0.041276129
     1.106406537  9.767271341  0.024958242    -0.000111591  0.102394785  0.000233018
     2.342326320 -0.023590651 11.488122113    -0.000199774 -0.000199902  0.087086750
  length of vectors
     4.948236780  9.829768451 11.724504203     0.207637714  0.102395111  0.087087209

VASP's OUTCAR for polymorph S96, relaxed in r2SCAN+D4
  FREE ENERGIE OF THE ION-ELECTRON SYSTEM (eV)
  ---------------------------------------------------
  free  energy   TOTEN  =      -328.27134999 eV
  energy  without entropy=     -328.27134999  energy(sigma->0) =     -328.27134999
  Edisp (eV):   -1.71981
  in kB      -4.26976    -4.20577    -4.37888     0.04496     0.09581     0.00434
  external pressure =       -4.28 kB  Pullay stress =        0.00 kB
 VOLUME and BASIS-vectors are now :
 -----------------------------------------------------------------------------
  energy-cutoff  :      600.00
  volume of cell :      555.32
      direct lattice vectors                 reciprocal lattice vectors
     4.949606032  0.005568905  0.011787014     0.202160245 -0.022800103 -0.041282553
     1.107111827  9.769710113  0.025764033    -0.000115715  0.102369700  0.000225583
     2.343954459 -0.022671847 11.490842873    -0.000207111 -0.000206139  0.087067659
  length of vectors
     4.949623200  9.832273190 11.727493613     0.207588195  0.102370014  0.087068149

VASP's OUTCAR for polymorph S96, relaxed in r2SCAN+rVV10
  FREE ENERGIE OF THE ION-ELECTRON SYSTEM (eV)
  ---------------------------------------------------
  free  energy   TOTEN  =      -315.80014084 eV
  energy  without entropy=     -315.80014084  energy(sigma->0) =     -315.80014084
  in kB      -4.88524    -4.97152    -4.70097     0.02648    -0.12270     0.05868
  external pressure =       -4.85 kB  Pullay stress =        0.00 kB
 VOLUME and BASIS-vectors are now :
 -----------------------------------------------------------------------------
  energy-cutoff  :      600.00
  volume of cell :      542.64
      direct lattice vectors                 reciprocal lattice vectors
     4.915142198  0.003773821  0.035941517     0.203800728 -0.022479257 -0.045204656
     1.080729007  9.690977448  0.053255222    -0.000079312  0.103197552  0.000010648
     2.531272976  0.000767966 11.411612487    -0.000641512 -0.000410798  0.087772360
  length of vectors
     4.915275054  9.751197629 11.688979554     0.209960745  0.103197583  0.087775665

VASP's OUTCAR for AsF5, relaxed in r2SCAN+D3(BJ)
  FREE ENERGIE OF THE ION-ELECTRON SYSTEM (eV)
  ---------------------------------------------------
  free  energy   TOTEN  =       -87.32556157 eV
  energy  without entropy=      -87.32556157  energy(sigma->0) =      -87.32556157
 Edisp (eV)   -0.44551
  in kB      -3.50092    -3.50092    -3.19836    -0.00000    -0.00000     0.00000
  external pressure =       -3.40 kB  Pullay stress =        0.00 kB
 VOLUME and BASIS-vectors are now :
 -----------------------------------------------------------------------------
  energy-cutoff  :      600.00
  volume of cell :      169.42
      direct lattice vectors                 reciprocal lattice vectors
     5.621929779 -0.000000000  0.000000000     0.177874865  0.102696101 -0.000000000
    -2.810964889  4.868734007  0.000000000     0.000000000  0.205392202 -0.000000000
     0.000000000  0.000000000  6.189558028    -0.000000000 -0.000000000  0.161562424
  length of vectors
     5.621929779  5.621929779  6.189558028     0.205392202  0.205392202  0.161562424

VASP's OUTCAR for AsF5, relaxed in r2SCAN+D4
  FREE ENERGIE OF THE ION-ELECTRON SYSTEM (eV)
  ---------------------------------------------------
  free  energy   TOTEN  =       -87.35797800 eV
  energy  without entropy=      -87.35797800  energy(sigma->0) =      -87.35797800
  Edisp (eV):   -0.47805
  in kB      -3.48262    -3.48262    -3.18417    -0.00000    -0.00000     0.00000
  external pressure =       -3.38 kB  Pullay stress =        0.00 kB
 VOLUME and BASIS-vectors are now :
 -----------------------------------------------------------------------------
  energy-cutoff  :      600.00
  volume of cell :      169.38
      direct lattice vectors                 reciprocal lattice vectors
     5.621423183 -0.000000000  0.000000000     0.177890895  0.102705356 -0.000000000
    -2.810711591  4.868295282  0.000000000     0.000000000  0.205410712 -0.000000000
     0.000000000  0.000000000  6.189330260    -0.000000000 -0.000000000  0.161568370
  length of vectors
     5.621423183  5.621423183  6.189330260     0.205410712  0.205410712  0.161568370

VASP's OUTCAR for AsF5, relaxed in r2SCAN+rVV10
  FREE ENERGIE OF THE ION-ELECTRON SYSTEM (eV)
  ---------------------------------------------------
  free  energy   TOTEN  =       -83.36708092 eV
  energy  without entropy=      -83.36708092  energy(sigma->0) =      -83.36708092
  in kB      -3.38580    -3.38580    -3.53408     0.00000    -0.00000    -0.00000
  external pressure =       -3.44 kB  Pullay stress =        0.00 kB
 VOLUME and BASIS-vectors are now :
 -----------------------------------------------------------------------------
  energy-cutoff  :      600.00
  volume of cell :      164.44
      direct lattice vectors                 reciprocal lattice vectors
     5.568918732 -0.000000000  0.000000000     0.179568072  0.103673675 -0.000000000
    -2.784459366  4.822825094  0.000000000     0.000000000  0.207347349 -0.000000000
     0.000000000  0.000000000  6.122557131    -0.000000000 -0.000000000  0.163330448
  length of vectors
     5.568918732  5.568918732  6.122557131     0.207347349  0.207347349  0.163330448

VASP's OUTCAR for SiF4, relaxed in r2SCAN+D3(BJ)
  FREE ENERGIE OF THE ION-ELECTRON SYSTEM (eV)
  ---------------------------------------------------
  free  energy   TOTEN  =       -38.21488510 eV
  energy  without entropy=      -38.21488510  energy(sigma->0) =      -38.21488510
 Edisp (eV)   -0.16754
  in kB      -2.88589    -2.88589    -2.88589     0.00000     0.00000     0.00000
  external pressure =       -2.89 kB  Pullay stress =        0.00 kB
 VOLUME and BASIS-vectors are now :
 -----------------------------------------------------------------------------
  energy-cutoff  :      600.00
  volume of cell :       74.24
      direct lattice vectors                 reciprocal lattice vectors
    -2.647614451  2.647614451  2.647614451     0.000000000  0.188849249  0.188849249
     2.647614451 -2.647614451  2.647614451     0.188849249  0.000000000  0.188849249
     2.647614451  2.647614451 -2.647614451     0.188849249  0.188849249  0.000000000
  length of vectors
     4.585802748  4.585802748  4.585802748     0.267073169  0.267073169  0.267073169

VASP's OUTCAR for SiF4, relaxed in r2SCAN+D4
  FREE ENERGIE OF THE ION-ELECTRON SYSTEM (eV)
  ---------------------------------------------------
  free  energy   TOTEN  =       -38.24581844 eV
  energy  without entropy=      -38.24581844  energy(sigma->0) =      -38.24581844
  Edisp (eV):   -0.19919
  in kB      -3.03855    -3.03855    -3.03855    -0.00000     0.00000     0.00000
  external pressure =       -3.04 kB  Pullay stress =        0.00 kB
 VOLUME and BASIS-vectors are now :
 -----------------------------------------------------------------------------
  energy-cutoff  :      600.00
  volume of cell :       73.97
      direct lattice vectors                 reciprocal lattice vectors
    -2.644418446  2.644418446  2.644418446     0.000000000  0.189077489  0.189077489
     2.644418446 -2.644418446  2.644418446     0.189077489  0.000000000  0.189077489
     2.644418446  2.644418446 -2.644418446     0.189077489  0.189077489  0.000000000
  length of vectors
     4.580267104  4.580267104  4.580267104     0.267395950  0.267395950  0.267395950

VASP's OUTCAR for SiF4, relaxed in r2SCAN+rVV10
  FREE ENERGIE OF THE ION-ELECTRON SYSTEM (eV)
  ---------------------------------------------------
  free  energy   TOTEN  =       -36.85633440 eV
  energy  without entropy=      -36.85633440  energy(sigma->0) =      -36.85633440
  in kB      -1.97542    -1.97542    -1.97542    -0.00000    -0.00000    -0.00000
  external pressure =       -1.98 kB  Pullay stress =        0.00 kB
 VOLUME and BASIS-vectors are now :
 -----------------------------------------------------------------------------
  energy-cutoff  :      600.00
  volume of cell :       71.23
      direct lattice vectors                 reciprocal lattice vectors
    -2.611391368  2.611391368  2.611391368    -0.000000000  0.191468811  0.191468811
     2.611391368 -2.611391368  2.611391368     0.191468811 -0.000000000  0.191468811
     2.611391368  2.611391368 -2.611391368     0.191468811  0.191468811 -0.000000000
  length of vectors
     4.523062527  4.523062527  4.523062527     0.270777789  0.270777789  0.270777789

VASP's OUTCAR for ScF3, relaxed in r2SCAN+D3(BJ)
  FREE ENERGIE OF THE ION-ELECTRON SYSTEM (eV)
  ---------------------------------------------------
  free  energy   TOTEN  =       -80.83739094 eV
  energy  without entropy=      -80.83739094  energy(sigma->0) =      -80.83739094
 Edisp (eV)   -0.41269
  in kB      -7.01706    -7.01706    -6.77830     0.00000     0.00000    -0.00000
  external pressure =       -6.94 kB  Pullay stress =        0.00 kB
 VOLUME and BASIS-vectors are now :
 -----------------------------------------------------------------------------
  energy-cutoff  :      600.00
  volume of cell :      117.23
      direct lattice vectors                 reciprocal lattice vectors
    -2.689999936  4.659216562  0.000000000    -0.185873610  0.107314179  0.071277446
     2.689999936  4.659216562  0.000000000     0.185873610  0.107314179  0.071277446
    -0.000000000  3.106144375 -4.676561111     0.000000000  0.000000000 -0.213832339
  length of vectors
     5.379999872  5.379999872  5.614121187     0.226154386  0.226154386  0.213832339

VASP's OUTCAR for ScF3, relaxed in r2SCAN+D4
  FREE ENERGIE OF THE ION-ELECTRON SYSTEM (eV)
  ---------------------------------------------------
  free  energy   TOTEN  =       -80.79471881 eV
  energy  without entropy=      -80.79471881  energy(sigma->0) =      -80.79471881
  Edisp (eV):   -0.36082
  in kB      -6.62576    -6.62576    -6.25597     0.00000     0.00000    -0.00000
  external pressure =       -6.50 kB  Pullay stress =        0.00 kB
 VOLUME and BASIS-vectors are now :
 -----------------------------------------------------------------------------
  energy-cutoff  :      600.00
  volume of cell :      120.34
      direct lattice vectors                 reciprocal lattice vectors
    -2.729619639  4.727839900  0.000000000    -0.183175704  0.105756542  0.071494088
     2.729619639  4.727839900  0.000000000     0.183175704  0.105756542  0.071494088
    -0.000000000  3.151893266 -4.662390204     0.000000000  0.000000000 -0.214482263
  length of vectors
     5.459239278  5.459239278  5.627816058     0.223269320  0.223269320  0.214482263

VASP's OUTCAR for ScF3, relaxed in r2SCAN+rVV10
  FREE ENERGIE OF THE ION-ELECTRON SYSTEM (eV)
  ---------------------------------------------------
  free  energy   TOTEN  =       -78.24277438 eV
  energy  without entropy=      -78.24277438  energy(sigma->0) =      -78.24277438
  in kB      -6.40812    -6.40812    -6.86916     0.00000    -0.00000     0.00000
  external pressure =       -6.56 kB  Pullay stress =        0.00 kB
 VOLUME and BASIS-vectors are now :
 -----------------------------------------------------------------------------
  energy-cutoff  :      600.00
  volume of cell :      113.23
      direct lattice vectors                 reciprocal lattice vectors
     2.636433553  4.566436865  0.000000000     0.189650143  0.109494561  0.070885804
    -2.636433553  4.566436865  0.000000000    -0.189650143  0.109494561  0.070885804
     0.000000000 -3.044291243  4.702399025     0.000000000 -0.000000000  0.212657411
  length of vectors
     5.272867106  5.272867106  5.601809151     0.230176091  0.230176091  0.212657411

VASP's OUTCAR for AsF5 gas, relaxed in r2SCAN+D3(BJ)
  FREE ENERGIE OF THE ION-ELECTRON SYSTEM (eV)
  ---------------------------------------------------
  free  energy   TOTEN  =       -43.25013605 eV
  energy  without entropy=      -43.25013605  energy(sigma->0) =      -43.25013605
 Edisp (eV)   -0.02523
  in kB      -0.03839    -0.07193    -0.07742    -0.00403    -0.00843    -0.01304
  external pressure =       -0.06 kB  Pullay stress =        0.00 kB
 VOLUME and BASIS-vectors are now :
 -----------------------------------------------------------------------------
  energy-cutoff  :      600.00
  volume of cell :     2540.55
      direct lattice vectors                 reciprocal lattice vectors
    13.374870000 -0.000000000  0.000000000     0.074767082 -0.000000000 -0.000000000
     0.000000000 13.624970000 -0.000000000     0.000000000  0.073394657 -0.000000000
     0.000000000  0.000000000 13.941280000     0.000000000  0.000000000  0.071729425
  length of vectors
    13.374870000 13.624970000 13.941280000     0.074767082  0.073394657  0.071729425

VASP's OUTCAR for AsF5 gas, relaxed in r2SCAN+D4
  FREE ENERGIE OF THE ION-ELECTRON SYSTEM (eV)
  ---------------------------------------------------
  free  energy   TOTEN  =       -43.25386305 eV
  energy  without entropy=      -43.25386305  energy(sigma->0) =      -43.25386305
  Edisp (eV):   -0.02895
  in kB      -0.03455    -0.06782    -0.07374    -0.00395    -0.00849    -0.01302
  external pressure =       -0.06 kB  Pullay stress =        0.00 kB
 VOLUME and BASIS-vectors are now :
 -----------------------------------------------------------------------------
  energy-cutoff  :      600.00
  volume of cell :     2540.55
      direct lattice vectors                 reciprocal lattice vectors
    13.374870000  0.000000000  0.000000000     0.074767082 -0.000000000 -0.000000000
     0.000000000 13.624970000  0.000000000     0.000000000  0.073394657 -0.000000000
     0.000000000  0.000000000 13.941280000     0.000000000 -0.000000000  0.071729425
  length of vectors
    13.374870000 13.624970000 13.941280000     0.074767082  0.073394657  0.071729425

VASP's OUTCAR for AsF5 gas, relaxed in r2SCAN+rVV10
  FREE ENERGIE OF THE ION-ELECTRON SYSTEM (eV)
  ---------------------------------------------------
  free  energy   TOTEN  =       -41.18490582 eV
  energy  without entropy=      -41.18490582  energy(sigma->0) =      -41.18490582
  in kB      -0.02982    -0.06223    -0.06929    -0.00385    -0.00568    -0.00948
  external pressure =       -0.05 kB  Pullay stress =        0.00 kB
 VOLUME and BASIS-vectors are now :
 -----------------------------------------------------------------------------
  energy-cutoff  :      600.00
  volume of cell :     2540.55
      direct lattice vectors                 reciprocal lattice vectors
    13.374870000  0.000000000 -0.000000000     0.074767082 -0.000000000 -0.000000000
     0.000000000 13.624970000 -0.000000000     0.000000000  0.073394657  0.000000000
     0.000000000 -0.000000000 13.941280000     0.000000000  0.000000000  0.071729425
  length of vectors
    13.374870000 13.624970000 13.941280000     0.074767082  0.073394657  0.071729425

VASP's OUTCAR for SiF4 gas, relaxed in r2SCAN+D3(BJ)
  FREE ENERGIE OF THE ION-ELECTRON SYSTEM (eV)
  ---------------------------------------------------
  free  energy   TOTEN  =       -37.83259580 eV
  energy  without entropy=      -37.83259580  energy(sigma->0) =      -37.83259580
 Edisp (eV)   -0.01628
  in kB      -0.05241    -0.03616    -0.05918     0.00139    -0.00001     0.00217
  external pressure =       -0.05 kB  Pullay stress =        0.00 kB
 VOLUME and BASIS-vectors are now :
 -----------------------------------------------------------------------------
  energy-cutoff  :      600.00
  volume of cell :     2550.85
      direct lattice vectors                 reciprocal lattice vectors
    13.446910000  0.000000000 -0.000000000     0.074366527 -0.000000000 -0.000000000
     0.000000000 13.725350000  0.000000000    -0.000000000  0.072857887 -0.000000000
     0.000000000  0.000000000 13.820970000     0.000000000 -0.000000000  0.072353822
  length of vectors
    13.446910000 13.725350000 13.820970000     0.074366527  0.072857887  0.072353822

VASP's OUTCAR for SiF4 gas, relaxed in r2SCAN+D4
  FREE ENERGIE OF THE ION-ELECTRON SYSTEM (eV)
  ---------------------------------------------------
  free  energy   TOTEN  =       -37.83598216 eV
  energy  without entropy=      -37.83598216  energy(sigma->0) =      -37.83598216
  Edisp (eV):   -0.01967
  in kB      -0.05240    -0.03615    -0.05908     0.00133     0.00001     0.00217
  external pressure =       -0.05 kB  Pullay stress =        0.00 kB
 VOLUME and BASIS-vectors are now :
 -----------------------------------------------------------------------------
  energy-cutoff  :      600.00
  volume of cell :     2550.85
      direct lattice vectors                 reciprocal lattice vectors
    13.446910000  0.000000000 -0.000000000     0.074366527 -0.000000000 -0.000000000
     0.000000000 13.725350000  0.000000000    -0.000000000  0.072857887 -0.000000000
     0.000000000  0.000000000 13.820970000     0.000000000 -0.000000000  0.072353822
  length of vectors
    13.446910000 13.725350000 13.820970000     0.074366527  0.072857887  0.072353822

VASP's OUTCAR for SiF4 gas, relaxed in r2SCAN+rVV10
  FREE ENERGIE OF THE ION-ELECTRON SYSTEM (eV)
  ---------------------------------------------------
  free  energy   TOTEN  =       -36.42360614 eV
  energy  without entropy=      -36.42360614  energy(sigma->0) =      -36.42360614
  in kB      -0.07189    -0.05362    -0.07702     0.00007    -0.00098     0.00209
  external pressure =       -0.07 kB  Pullay stress =        0.00 kB
 VOLUME and BASIS-vectors are now :
 -----------------------------------------------------------------------------
  energy-cutoff  :      600.00
  volume of cell :     2550.85
      direct lattice vectors                 reciprocal lattice vectors
    13.446910000  0.000000000  0.000000000     0.074366527 -0.000000000 -0.000000000
     0.000000000 13.725350000  0.000000000    -0.000000000  0.072857887 -0.000000000
     0.000000000  0.000000000 13.820970000    -0.000000000 -0.000000000  0.072353822
  length of vectors
    13.446910000 13.725350000 13.820970000     0.074366527  0.072857887  0.072353822
